# The RPA on the volume for Cl: BeXe5Cl12

Its other runs
| Program | Run | Functional | Cutoff or basis | k-mesh | Å³/atom | Energy (eV) | With exact exchange (eV) | RPA correlation (eV) |
| --- | --- | --- | --- | --- | --- | --- | --- | --- |
| VASP | RPA | pbe orbitals | 400 eV | 12×12×6 | 25.581 | −7.13097 |  |  |
| VASP | RPA | pbe orbitals | 400 eV | 3×3×1 | 25.581 | −7.24658 |  |  |
| VASP | RPA | pbe orbitals | 400 eV | 3×3×3 | 25.581 | −7.12978 |  |  |
| VASP | RPA | pbe orbitals | 400 eV | 4×4×3 | 25.581 | −7.13182 |  |  |
| VASP | RPA | pbe orbitals | 400 eV | 12×12×6 | 23.146 | −6.96600 |  |  |
| VASP | RPA | pbe orbitals | 400 eV | 12×12×6 | 28.271 | −7.22027 |  |  |
| VASP | RPA | pbe orbitals | 400 eV | 3×3×1 | 23.146 | −7.11603 | −22.61695 | −44.71710 |
| VASP | RPA | pbe orbitals | 320 eV | 3×3×1 | 23.146 | −7.10746 | −22.61818 | −42.80667 |
| VASP | RPA | pbe orbitals | 320 eV | 3×3×3 | 23.146 | −6.95177 | −21.84919 | −43.10671 |
| VASP | RPA | pbe orbitals | 320 eV | 4×4×3 | 23.146 | −6.95911 | −21.79972 | −43.12100 |
| VASP | RPA | pbe orbitals | 400 eV | 3×3×3 | 23.146 | −6.96039 |  |  |
| VASP | RPA | pbe orbitals | 400 eV | 4×4×3 | 23.146 | −6.96749 |  |  |
| VASP | RPA | pbe orbitals | 400 eV | 3×3×1 | 28.271 | −7.30764 | −23.31233 | −44.03252 |
| VASP | RPA | pbe orbitals | 320 eV | 3×3×1 | 28.271 | −7.29789 | −23.31430 | −42.19322 |
| VASP | RPA | pbe orbitals | 320 eV | 3×3×3 | 28.271 | −7.21133 | −22.75184 | −42.39981 |
| VASP | RPA | pbe orbitals | 320 eV | 4×4×3 | 28.271 | −7.21185 | −22.70348 | −42.39876 |
| VASP | RPA | pbe orbitals | 400 eV | 3×3×3 | 28.271 | −7.22057 |  |  |
| VASP | RPA | pbe orbitals | 400 eV | 4×4×3 | 28.271 | −7.22069 |  |  |
